# A shear to the peak of the stress for S4: Yb2Os3S8O24

Its self-consistent runs, the preliminary ones and those for corrections included. Energies and band edges depend on the program, functional, cutoff and k-points. A gap that is reported also takes in k-points off these meshes. This build of our DFT code has its own zero of energy, so its totals and levels can't be compared with an earlier build's, and its gaps can differ too
| Program | Functional | Cutoff (eV) | Cell | Å³/atom | k-points | Energy (eV) | Band edges on its mesh (eV) | Pressure (GPa) | Largest force (eV/Å) |
| --- | --- | --- | --- | --- | --- | --- | --- | --- | --- |
| Our DFT code | r2scan+rvv10 (spin) | 500 | Yb2Os3S8O24 | 13.864 | 14 | −246.28946 | −5.9329 −5.9230 | 0.167 | 0.5103 |
| Our DFT code | r2scan+rvv10 (spin) | 500 | Yb2Os3S8O24 | 13.815 | 50 | −246.31508 | −5.9370 −5.9319 | −0.004 | 0.0105 |
| Our DFT code | r2scan+rvv10 (spin) | 500 | Yb2Os3S8O24 | 13.815 | 91 | −246.31472 | −5.9297 −5.9269 | −0.003 | 0.0112 |
| Our DFT code | r2scan+rvv10 (spin) | 500 | Yb2Os3S8O24 | 13.815 | 76 | −246.30709 | −5.9443 −5.9434 | −0.106 | 0.0026 |
| Our DFT code | r2scan+rvv10 (spin) | 500 | Yb2Os3S8O24 | 13.953 | 76 | −246.29045 | −5.9570 −5.9550 | −0.510 | 0.0014 |
| Our DFT code | r2scan+rvv10 (spin) | 500 | Yb2Os3S8O24 | 13.953 | 76 | −246.28387 | −5.9538 −5.9527 | −0.661 | 0.0009 |
| Our DFT code | r2scan+rvv10 (spin) | 500 | Yb2Os3S8O24 | 13.953 | 76 | −246.29572 | −5.9677 −5.9661 | −0.437 | 0.0011 |
| Our DFT code | r2scan+rvv10 (spin) | 500 | Yb2Os3S8O24 | 13.815 | 76 | −246.29840 | −5.9426 −5.9415 | −0.128 | 0.0010 |
| Our DFT code | r2scan+rvv10 (spin) | 500 | Yb2Os3S8O24 | 13.815 | 76 | −246.30307 | −5.9578 −5.9560 | −0.227 | 0.0016 |
| Our DFT code | r2scan+rvv10 (spin) | 500 | Yb2Os3S8O24 | 13.774 | 76 | −246.30850 | −5.9435 −5.9426 | 0.003 | 0.0017 |
| Our DFT code | r2scan+rvv10 (spin) | 500 | Yb2Os3S8O24 | 13.651 | 76 | −246.20203 | −5.9658 −5.9652 | 0.070 | 0.0018 |
| Our DFT code | r2scan+rvv10 (spin) | 500 | Yb2Os3S8O24 | 13.688 | 76 | −246.20258 | −5.9700 −5.9695 | −0.009 | 0.0013 |
| Our DFT code | r2scan+rvv10 (spin) | 500 | Yb2Os3S8O24 | 13.684 | 76 | −246.20260 | −5.9698 −5.9692 | −0.001 | 0.0016 |
| Our DFT code | r2scan+rvv10 (spin) | 500 | Yb2Os3S8O24 | 13.565 | 76 | −245.85010 |  | 0.111 | 0.0021 |
| Our DFT code | r2scan+rvv10 (spin) | 500 | Yb2Os3S8O24 | 13.614 | 76 | −245.85269 |  | −0.005 | 0.0019 |
| Our DFT code | r2scan+rvv10 (spin) | 500 | Yb2Os3S8O24 | 13.610 | 76 | −245.85245 |  | 0.004 | 0.0016 |
| Our DFT code | r2scan+rvv10 (spin) | 500 | Yb2Os3S8O24 | 13.536 | 76 | −245.31817 |  | 0.324 | 0.0011 |
| Our DFT code | r2scan+rvv10 (spin) | 500 | Yb2Os3S8O24 | 13.689 | 76 | −245.35782 |  | 0.184 | 0.0022 |
| Our DFT code | r2scan+rvv10 (spin) | 500 | Yb2Os3S8O24 | 14.193 | 76 | −245.39333 | −5.8035 −5.7988 | −0.314 | 0.0018 |
| Our DFT code | r2scan+rvv10 (spin) | 500 | Yb2Os3S8O24 | 13.919 | 76 | −245.40603 |  | −0.020 | 0.0019 |
| Our DFT code | r2scan+rvv10 (spin) | 500 | Yb2Os3S8O24 | 13.964 | 76 | −245.41180 |  | −0.063 | 0.0021 |
| Our DFT code | r2scan+rvv10 (spin) | 500 | Yb2Os3S8O24 | 13.966 | 76 | −245.41353 |  | −0.033 | 0.0011 |
| Our DFT code | r2scan+rvv10 (spin) | 500 | Yb2Os3S8O24 | 13.954 | 76 | −245.41340 |  | −0.005 | 0.0021 |
| Our DFT code | r2scan+rvv10 (spin) | 500 | Yb2Os3S8O24 | 13.647 | 76 | −246.05654 | −5.9862 −5.9859 | −0.019 | 0.0017 |
| Our DFT code | r2scan+rvv10 (spin) | 500 | Yb2Os3S8O24 | 13.640 | 76 | −246.05658 | −5.9849 −5.9847 | −0.001 | 0.0013 |
| Our DFT code | r2scan+rvv10 (spin) | 500 | Yb2Os3S8O24 | 13.573 | 76 | −245.60023 |  | 0.094 | 0.0008 |
| Our DFT code | r2scan+rvv10 (spin) | 500 | Yb2Os3S8O24 | 13.617 | 76 | −245.60329 |  | 0.009 | 0.0011 |
| Our DFT code | r2scan+rvv10 (spin) | 500 | Yb2Os3S8O24 | 13.627 | 76 | −245.60449 |  | 0.002 | 0.0027 |
| Our DFT code | r2scan+rvv10 (spin) | 500 | Yb2Os3S8O24 | 13.619 | 76 | −245.73275 |  | −0.015 | 0.0013 |
| Our DFT code | r2scan+rvv10 (spin) | 500 | Yb2Os3S8O24 | 13.610 | 76 | −245.73234 |  | −0.000 | 0.0017 |
| Our DFT code | r2scan+rvv10 (spin) | 500 | Yb2Os3S8O24 | 13.635 | 76 | −245.47340 |  | 0.085 | 0.0047 |
| Our DFT code | r2scan+rvv10 (spin) | 500 | Yb2Os3S8O24 | 13.695 | 76 | −245.48127 |  | 0.041 | 0.0076 |
| Our DFT code | r2scan+rvv10 (spin) | 500 | Yb2Os3S8O24 | 13.750 | 76 | −245.48587 |  | −0.001 | 0.0117 |
